# A search for the first reaction for F1-1: SrNb5Pt3

Its self-consistent runs, the preliminary ones and those for corrections included. Energies and band edges depend on the cutoff and k-points, and different programs and functionals share no zero
| Program | Functional | Cutoff (eV) | Cell | Å³/atom | k-points | Energy (eV) | Pressure (GPa) | Largest force (eV/Å) |
| --- | --- | --- | --- | --- | --- | --- | --- | --- |
| VASP | r2scan+rvv10 (spin) | 500 | Nb6Pt2 | 17.284 | 6 | −261.27326 |  | 0.0000 |
| VASP | r2scan+rvv10 | 600 | Nb6Pt2 | 17.170 | 8 | −261.38094 | 0.097 | 0.0000 |
| VASP | r2scan+rvv10 (spin) | 500 | Nb6Pt2 | 17.170 | 19 | −261.22755 |  | 0.0000 |
| VASP | r2scan+rvv10 | 500 | Nb6Pt2 | 17.170 | 19 | −261.22755 |  | 0.0000 |
| VASP | r2scan+rvv10 | 600 | Nb6Pt2 | 17.170 | 28 | −261.33000 | 0.019 | 0.0000 |
| VASP | r2scan+rvv10 (spin) | 500 | Nb1Pt1 | 16.239 | 24 | −78.33427 |  | 0.0000 |
| VASP | r2scan+rvv10 | 600 | Nb1Pt1 | 16.021 | 72 | −78.41189 | 0.165 | 0.0000 |
| VASP | r2scan+rvv10 (spin) | 500 | Nb1Pt1 | 16.021 | 126 | −78.39079 |  | 0.0000 |
| VASP | r2scan+rvv10 | 500 | Nb1Pt1 | 16.021 | 126 | −78.39079 |  | 0.0000 |
| VASP | r2scan+rvv10 | 600 | Nb1Pt1 | 16.021 | 312 | −78.41204 | 0.309 | 0.0000 |
| VASP | r2scan+rvv10 (spin) | 500 | Sr9Pt6 | 29.553 | 4 | −493.88425 |  | 0.1117 |
| VASP | r2scan+rvv10 | 600 | Sr9Pt6 | 29.251 | 6 | −494.07357 | −0.004 | 0.0095 |
| VASP | r2scan+rvv10 (spin) | 500 | Sr9Pt6 | 29.251 | 14 | −494.00170 |  | 0.0333 |
| VASP | r2scan+rvv10 | 500 | Sr9Pt6 | 29.251 | 14 | −494.00170 |  | 0.0327 |
| VASP | r2scan+rvv10 | 600 | Sr9Pt6 | 29.251 | 23 | −494.04444 | −0.077 | 0.0365 |
| VASP | r2scan+rvv10 (spin) | 500 | F4 | 16.223 | 26 | −11.47967 |  | 0.2208 |
| VASP | r2scan+rvv10 | 600 | F4 | 12.837 | 18 | −11.53377 | −0.118 | 0.0324 |
| VASP | r2scan+rvv10 | 600 | F4 | 13.020 | 21 | −11.53536 | −0.011 | 0.0101 |
| VASP | r2scan+rvv10 | 600 | F4 | 13.020 | 105 | −11.53537 | −0.053 | 0.0097 |
| VASP | r2scan+rvv10 (spin) | 500 | Mg2F4 | 10.788 | 20 | −42.61829 |  | 0.0567 |
| VASP | r2scan+rvv10 | 600 | Mg2F4 | 10.663 | 16 | −42.62235 | −0.072 | 0.0026 |
| VASP | r2scan+rvv10 | 600 | Mg2F4 | 10.663 | 63 | −42.62247 | −0.071 | 0.0030 |
| VASP | r2scan+rvv10 (spin) | 500 | Mg2F4 | 10.794 | 15 | −42.63151 |  | 0.0286 |
| VASP | r2scan+rvv10 | 600 | Mg2F4 | 10.663 | 12 | −42.62252 | −0.068 | 0.0003 |
| VASP | r2scan+rvv10 | 600 | Mg2F4 | 10.663 | 42 | −42.62253 | −0.066 | 0.0005 |
| VASP | r2scan+rvv10 (spin) | 500 | Mg4F8 | 10.657 | 12 | −85.18951 |  | 0.0199 |
| VASP | r2scan+rvv10 | 600 | Mg4F8 | 10.514 | 12 | −85.16950 | −0.092 | 0.0021 |
| VASP | r2scan+rvv10 | 600 | Mg4F8 | 10.514 | 39 | −85.16970 | −0.090 | 0.0026 |
| VASP | r2scan+rvv10 (spin) | 500 | Sr1F2 | 16.284 | 10 | −38.01568 |  | 0.0000 |
| VASP | r2scan+rvv10 | 600 | Sr1F2 | 15.960 | 8 | −38.01176 | 0.040 | 0.0000 |
| VASP | r2scan+rvv10 | 600 | Sr1F2 | 15.960 | 22 | −38.01267 | 0.046 | 0.0000 |
| VASP | r2scan+rvv10 (spin) | 500 | Sr6Mg2Pt6 | 25.345 | 8 | −443.16323 |  | 0.2575 |
| VASP | r2scan+rvv10 | 600 | Sr6Mg2Pt6 | 24.972 | 11 | −443.50459 | 0.007 | 0.0060 |
| VASP | r2scan+rvv10 (spin) | 500 | Sr6Mg2Pt6 | 24.972 | 23 | −443.34856 |  | 0.0985 |
| VASP | r2scan+rvv10 | 500 | Sr6Mg2Pt6 | 24.972 | 23 | −443.34855 |  | 0.0984 |
| VASP | r2scan+rvv10 | 600 | Sr6Mg2Pt6 | 24.972 | 40 | −443.35126 | −0.021 | 0.0562 |
| VASP | r2scan+rvv10 (spin) | 500 | Mg2Pt2Sr1 | 21.733 | 12 | −133.75050 |  | 0.2463 |
| VASP | r2scan+rvv10 | 600 | Mg2Pt2Sr1 | 21.276 | 12 | −133.78329 | 0.050 | 0.0194 |
| VASP | r2scan+rvv10 (spin) | 500 | Mg2Pt2Sr1 | 21.276 | 30 | −133.79738 |  | 0.0536 |
| VASP | r2scan+rvv10 | 500 | Mg2Pt2Sr1 | 21.276 | 30 | −133.79738 |  | 0.0551 |
| VASP | r2scan+rvv10 | 600 | Mg2Pt2Sr1 | 21.276 | 60 | −133.85884 | −0.073 | 0.0149 |
| VASP | r2scan+rvv10 (spin) | 500 | Nb20Pt10 | 17.043 | 6 | −1045.01564 |  | 0.1925 |
| VASP | r2scan+rvv10 | 600 | Nb20Pt10 | 16.871 | 8 | −1045.37126 | −0.034 | 0.0047 |
| VASP | r2scan+rvv10 (spin) | 500 | Nb20Pt10 | 16.871 | 12 | −1044.99186 |  | 0.0403 |
| VASP | r2scan+rvv10 | 500 | Nb20Pt10 | 16.871 | 12 | −1044.99196 |  | 0.0407 |
| VASP | r2scan+rvv10 | 600 | Nb20Pt10 | 16.871 | 18 | −1045.25847 | 0.081 | 0.0257 |
| VASP | r2scan+rvv10 (spin) | 500 | Sr2Mg1Pt2 | 24.501 | 12 | −149.21588 |  | 0.0559 |
| VASP | r2scan+rvv10 | 600 | Sr2Mg1Pt2 | 24.349 | 17 | −149.30476 | 0.001 | 0.0023 |
| VASP | r2scan+rvv10 (spin) | 500 | Sr2Mg1Pt2 | 24.349 | 48 | −149.26248 |  | 0.0455 |
| VASP | r2scan+rvv10 | 500 | Sr2Mg1Pt2 | 24.349 | 48 | −149.26249 |  | 0.0458 |
| VASP | r2scan+rvv10 | 600 | Sr2Mg1Pt2 | 24.349 | 77 | −149.29184 | −0.026 | 0.0210 |
| VASP | r2scan+rvv10 (spin) | 500 | Sr4Mg4Pt4 | 24.071 | 10 | −307.69707 |  | 0.0464 |
| VASP | r2scan+rvv10 | 600 | Sr4Mg4Pt4 | 23.659 | 12 | −307.89715 | −0.007 | 0.0035 |
| VASP | r2scan+rvv10 (spin) | 500 | Sr4Mg4Pt4 | 23.659 | 24 | −307.80820 |  | 0.0271 |
| VASP | r2scan+rvv10 | 500 | Sr4Mg4Pt4 | 23.659 | 24 | −307.80821 |  | 0.0267 |
| VASP | r2scan+rvv10 | 600 | Sr4Mg4Pt4 | 23.659 | 40 | −307.85356 | −0.010 | 0.0349 |
